# The linear electro-optic effect: ZnSb12O19, polymorph S1

The nominal charges in ZnSb12O19 are Zn +2, Sb +3 and O -2.

The modes are from r²SCAN+rVV10, and the response to a field from r²SCAN, in our DFT code.

A field changes the inverse of ε∞ by r times the field, which is the linear electro-optic effect. In a field too fast for the crystal to change its shape, r has two parts. The electrons' is −4d/n⁴ along a principal axis, from the second-harmonic tensor d that was calculated with the piezoelectricity. In pm/V, with the light's pairs xx, yy, zz, yz, xz and xy as rows and the field along x, y and z as columns, it is:

```
-0.094  -0.053   0.169
 0.047  -0.291  -0.067
-0.057   0.036  -0.645
 0.102  -0.080   0.018
 0.178   0.105  -0.040
-0.043   0.048   0.095
```

The ions' part comes from modes that both carry a dipole p and have a Raman tensor R. A field E moves the mode by p·E/ω², which changes ε∞ by 4πR/V times that. The dipoles and tensors are those calculated for the infrared and Raman spectra. Each mode gives the following to r₃₃, the largest entry of the whole, and to its own largest entry, in pm/V:

| cm⁻¹ | Symmetry | Size of p (e/√amu) | Size of R (Å²/√amu) | To r₃₃ | Its largest |
| --- | --- | --- | --- | --- | --- |
| 36.2 | A | 0.2688 | 0.339 | -0.0072 | 0.7597 |
| 38.5 | A | 0.0990 | 0.372 | 0.0117 | 0.1820 |
| 40.7 | A | 0.1870 | 0.435 | 0.1763 | 0.2861 |
| 42.7 | A | 0.2415 | 0.533 | -0.0465 | 0.5617 |
| 44.9 | A | 0.1726 | 0.188 | 0.0023 | 0.1046 |
| 47.2 | A | 0.1357 | 0.412 | 0.0050 | 0.1589 |
| 48.9 | A | 0.2732 | 0.497 | 0.0026 | 0.3240 |
| 50.6 | A | 0.1412 | 0.386 | 0.0958 | 0.1484 |
| 52.8 | A | 0.1660 | 0.539 | -0.0331 | 0.3607 |
| 55.4 | A | 0.1430 | 0.613 | -0.0606 | 0.2567 |
| 57.1 | A | 0.0664 | 0.474 | 0.0363 | 0.0590 |
| 59.3 | A | 0.1757 | 0.338 | -0.0236 | 0.1192 |
| 61.8 | A | 0.1102 | 0.380 | 0.0242 | 0.1136 |
| 62.3 | A | 0.1579 | 0.533 | 0.0949 | 0.1638 |
| 64.0 | A | 0.0838 | 0.394 | -0.0095 | 0.0423 |
| 68.0 | A | 0.2589 | 0.689 | 0.0601 | 0.3080 |
| 69.9 | A | 0.1554 | 0.711 | 0.0327 | 0.1333 |
| 71.3 | A | 0.2362 | 0.365 | -0.0413 | 0.1213 |
| 72.2 | A | 0.0936 | 0.416 | 0.0140 | 0.0652 |
| 76.7 | A | 0.1268 | 0.440 | 0.0125 | 0.0591 |
| 77.3 | A | 0.2600 | 0.429 | -0.0609 | 0.0865 |
| 81.0 | A | 0.1771 | 0.354 | 0.0360 | 0.0541 |
| 81.9 | A | 0.2487 | 0.432 | 0.0748 | 0.1138 |
| 84.4 | A | 0.2776 | 0.643 | 0.0668 | 0.1821 |
| 85.4 | A | 0.0680 | 0.397 | -0.0341 | 0.0341 |
| 88.4 | A | 0.1425 | 0.515 | 0.0005 | 0.0907 |
| 90.7 | A | 0.0444 | 0.528 | -0.0059 | 0.0213 |
| 91.1 | A | 0.1819 | 0.602 | -0.0099 | 0.1458 |
| 93.0 | A | 0.1832 | 0.694 | 0.0027 | 0.0843 |
| 96.7 | A | 0.1100 | 0.382 | 0.0451 | 0.0451 |
| 97.5 | A | 0.2527 | 1.189 | 0.0318 | 0.2907 |
| 100.2 | A | 0.1335 | 1.178 | -0.0789 | 0.0832 |
| 101.4 | A | 0.1286 | 0.649 | -0.0726 | 0.0726 |
| 103.7 | A | 0.1434 | 1.285 | 0.0189 | 0.1291 |
| 105.6 | A | 0.4446 | 0.984 | 0.1421 | 0.3157 |
| 107.1 | A | 0.1921 | 0.653 | -0.0257 | 0.1026 |
| 109.9 | A | 0.2152 | 0.671 | 0.0255 | 0.0761 |
| 111.0 | A | 0.1749 | 0.523 | 0.0358 | 0.0453 |
| 112.7 | A | 0.1403 | 1.138 | -0.0328 | 0.1064 |
| 114.5 | A | 0.0819 | 0.913 | -0.0181 | 0.0410 |
| 118.6 | A | 0.2248 | 1.102 | -0.0227 | 0.1154 |
| 119.6 | A | 0.2086 | 0.840 | -0.0151 | 0.0761 |
| 123.7 | A | 0.0707 | 1.127 | -0.0297 | 0.0459 |
| 126.1 | A | 0.3397 | 0.315 | 0.0224 | 0.0739 |
| 129.5 | A | 0.3188 | 0.766 | -0.0368 | 0.1173 |
| 130.0 | A | 0.3293 | 0.929 | -0.0058 | 0.1065 |
| 131.1 | A | 0.2850 | 0.603 | 0.0001 | 0.1155 |
| 134.2 | A | 0.3678 | 0.803 | 0.0726 | 0.1386 |
| 138.0 | A | 0.2478 | 1.808 | 0.0670 | 0.1806 |
| 139.2 | A | 0.1732 | 0.795 | -0.0621 | 0.0621 |
| 140.5 | A | 0.1797 | 1.530 | 0.0099 | 0.1068 |
| 141.8 | A | 0.1660 | 1.027 | -0.0092 | 0.0503 |
| 145.3 | A | 0.3351 | 1.055 | 0.0141 | 0.0986 |
| 146.0 | A | 0.0891 | 1.194 | -0.0020 | 0.0301 |
| 149.4 | A | 0.0797 | 0.987 | 0.0024 | 0.0179 |
| 151.4 | A | 0.2616 | 1.964 | -0.0114 | 0.1632 |
| 153.1 | A | 0.4567 | 0.832 | 0.0292 | 0.1003 |
| 154.0 | A | 0.3268 | 1.662 | -0.0024 | 0.2071 |
| 156.6 | A | 0.3388 | 1.324 | -0.0260 | 0.1133 |
| 157.9 | A | 0.0820 | 0.967 | 0.0106 | 0.0288 |
| 160.3 | A | 0.2970 | 0.815 | 0.0096 | 0.0725 |
| 164.6 | A | 0.2026 | 1.101 | -0.0950 | 0.0950 |
| 165.7 | A | 0.1103 | 1.391 | 0.0006 | 0.0543 |
| 167.4 | A | 0.2329 | 1.231 | -0.0027 | 0.0781 |
| 168.8 | A | 0.2410 | 0.982 | -0.0047 | 0.0608 |
| 170.4 | A | 0.4456 | 2.249 | -0.0212 | 0.3314 |
| 170.9 | A | 0.2665 | 1.058 | 0.0408 | 0.0879 |
| 173.4 | A | 0.2292 | 0.848 | -0.0014 | 0.0611 |
| 176.6 | A | 0.0791 | 1.844 | 0.0154 | 0.0353 |
| 179.7 | A | 0.0970 | 0.732 | -0.0013 | 0.0120 |
| 181.4 | A | 0.1974 | 0.937 | -0.0220 | 0.0379 |
| 183.7 | A | 0.2187 | 1.048 | -0.0203 | 0.0448 |
| 186.6 | A | 0.2928 | 1.255 | -0.0144 | 0.0934 |
| 187.9 | A | 0.2532 | 0.961 | -0.0314 | 0.0680 |
| 188.8 | A | 0.2426 | 1.356 | 0.0163 | 0.0727 |
| 193.4 | A | 0.3642 | 1.197 | 0.0087 | 0.1019 |
| 195.2 | A | 0.3632 | 1.701 | -0.1422 | 0.1422 |
| 196.7 | A | 0.0617 | 1.627 | -0.0115 | 0.0200 |
| 199.8 | A | 0.3207 | 1.838 | -0.0376 | 0.1293 |
| 199.9 | A | 0.5258 | 0.840 | 0.0089 | 0.0914 |
| 207.6 | A | 0.1271 | 1.364 | 0.0185 | 0.0252 |
| 208.4 | A | 0.2578 | 0.946 | -0.0002 | 0.0570 |
| 211.0 | A | 0.3380 | 0.748 | -0.0086 | 0.0412 |
| 214.3 | A | 0.3825 | 1.232 | -0.0720 | 0.0720 |
| 216.5 | A | 0.4435 | 2.133 | -0.0016 | 0.1586 |
| 219.0 | A | 0.3896 | 1.904 | -0.0462 | 0.1139 |
| 221.8 | A | 0.1825 | 1.319 | -0.0010 | 0.0432 |
| 225.7 | A | 0.1868 | 1.827 | -0.0397 | 0.0468 |
| 228.0 | A | 0.3100 | 0.866 | -0.0011 | 0.0332 |
| 231.3 | A | 0.3154 | 0.755 | 0.0002 | 0.0513 |
| 233.0 | A | 0.2625 | 2.099 | -0.0032 | 0.0791 |
| 237.8 | A | 0.7079 | 1.784 | 0.0834 | 0.1574 |
| 241.9 | A | 0.3698 | 3.664 | -0.0621 | 0.1756 |
| 244.8 | A | 0.3725 | 1.386 | -0.0479 | 0.0500 |
| 248.3 | A | 0.1869 | 1.631 | 0.0163 | 0.0281 |
| 252.1 | A | 0.2464 | 1.543 | -0.0270 | 0.0553 |
| 254.9 | A | 0.4085 | 2.315 | 0.0822 | 0.0996 |
| 257.5 | A | 0.5029 | 2.442 | 0.0515 | 0.1831 |
| 264.9 | A | 0.2464 | 0.909 | -0.0061 | 0.0282 |
| 266.9 | A | 0.7646 | 1.880 | -0.0074 | 0.1571 |
| 268.3 | A | 0.3276 | 1.355 | 0.0144 | 0.0408 |
| 273.1 | A | 0.6320 | 2.284 | -0.1680 | 0.1680 |
| 277.6 | A | 0.7661 | 2.467 | -0.0412 | 0.2444 |
| 279.2 | A | 0.9603 | 1.205 | 0.0026 | 0.1255 |
| 281.8 | A | 0.6430 | 1.767 | 0.0149 | 0.1262 |
| 283.2 | A | 1.0346 | 0.749 | 0.0036 | 0.1132 |
| 288.4 | A | 0.7017 | 0.656 | 0.0095 | 0.0410 |
| 299.2 | A | 0.4813 | 1.448 | 0.0332 | 0.0536 |
| 303.2 | A | 0.9910 | 1.041 | -0.0866 | 0.0866 |
| 307.6 | A | 0.8527 | 2.132 | -0.0689 | 0.1339 |
| 310.6 | A | 0.5961 | 1.296 | 0.0120 | 0.0506 |
| 315.1 | A | 0.5112 | 0.712 | 0.0091 | 0.0196 |
| 323.5 | A | 1.5279 | 1.547 | 0.0088 | 0.2108 |
| 325.5 | A | 0.6520 | 1.517 | 0.0618 | 0.0618 |
| 333.8 | A | 1.0042 | 2.258 | 0.0711 | 0.1778 |
| 342.2 | A | 1.1999 | 1.570 | -0.0335 | 0.1532 |
| 352.1 | A | 0.7524 | 1.197 | -0.0238 | 0.0390 |
| 358.9 | A | 0.9576 | 3.967 | 0.1525 | 0.2133 |
| 365.1 | A | 0.3080 | 1.268 | 0.0016 | 0.0173 |
| 369.3 | A | 0.4175 | 2.470 | -0.0102 | 0.0624 |
| 374.5 | A | 1.3822 | 6.710 | -0.3440 | 0.3829 |
| 378.2 | A | 0.3854 | 1.064 | -0.0043 | 0.0135 |
| 390.5 | A | 0.7343 | 4.207 | -0.1739 | 0.1739 |
| 395.8 | A | 0.9505 | 1.316 | -0.0516 | 0.0694 |
| 396.5 | A | 0.8354 | 4.829 | -0.1887 | 0.1887 |
| 403.1 | A | 1.4256 | 1.516 | -0.0607 | 0.1064 |
| 407.8 | A | 0.5750 | 4.402 | 0.0496 | 0.1339 |
| 410.3 | A | 0.2677 | 2.126 | 0.0128 | 0.0252 |
| 415.9 | A | 0.3737 | 5.296 | -0.0551 | 0.0749 |
| 421.7 | A | 0.3515 | 2.231 | -0.0154 | 0.0199 |
| 426.9 | A | 0.7235 | 2.390 | -0.0919 | 0.0919 |
| 432.2 | A | 0.5858 | 1.520 | 0.0122 | 0.0458 |
| 438.2 | A | 0.8464 | 1.419 | -0.0038 | 0.0764 |
| 440.7 | A | 0.6380 | 2.202 | -0.0423 | 0.0605 |
| 447.1 | A | 0.4526 | 2.218 | 0.0124 | 0.0536 |
| 452.6 | A | 0.0439 | 2.253 | 0.0009 | 0.0048 |
| 458.4 | A | 0.5929 | 1.946 | -0.0303 | 0.0303 |
| 463.0 | A | 0.7699 | 2.287 | -0.0235 | 0.0700 |
| 465.9 | A | 0.4407 | 1.777 | -0.0016 | 0.0288 |
| 469.0 | A | 0.2258 | 1.452 | -0.0054 | 0.0136 |
| 472.9 | A | 0.5327 | 2.413 | -0.0344 | 0.0386 |
| 477.3 | A | 0.2226 | 1.281 | -0.0015 | 0.0089 |
| 479.8 | A | 0.6323 | 2.433 | -0.0215 | 0.0437 |
| 486.3 | A | 0.3564 | 2.385 | -0.0214 | 0.0251 |
| 491.8 | A | 0.2401 | 4.793 | 0.0307 | 0.0350 |
| 498.2 | A | 0.1590 | 1.385 | -0.0014 | 0.0058 |
| 505.7 | A | 0.5587 | 2.887 | -0.0297 | 0.0577 |
| 510.1 | A | 0.8733 | 1.520 | -0.0148 | 0.0385 |
| 515.8 | A | 1.4511 | 1.532 | 0.0125 | 0.0605 |
| 522.9 | A | 0.5755 | 3.353 | -0.0505 | 0.0510 |
| 525.9 | A | 1.4204 | 2.231 | 0.0528 | 0.0595 |
| 527.1 | A | 1.2730 | 4.743 | -0.0579 | 0.1790 |
| 538.1 | A | 0.6283 | 1.646 | -0.0204 | 0.0260 |
| 556.5 | A | 1.0684 | 2.265 | -0.0072 | 0.0720 |
| 560.3 | A | 1.1128 | 1.699 | 0.0005 | 0.0510 |
| 567.0 | A | 0.9967 | 3.001 | -0.0154 | 0.0737 |
| 570.5 | A | 0.6459 | 2.655 | 0.0272 | 0.0309 |
| 572.6 | A | 0.4011 | 1.022 | -0.0003 | 0.0106 |
| 580.9 | A | 0.4411 | 1.801 | -0.0002 | 0.0253 |
| 586.8 | A | 0.5272 | 1.942 | 0.0006 | 0.0177 |
| 592.6 | A | 1.1883 | 2.435 | -0.0294 | 0.0514 |
| 602.3 | A | 0.4534 | 1.305 | 0.0073 | 0.0084 |
| 609.7 | A | 0.5397 | 2.460 | -0.0038 | 0.0240 |
| 616.3 | A | 0.8225 | 1.259 | 0.0088 | 0.0124 |
| 626.4 | A | 1.0991 | 1.287 | -0.0136 | 0.0230 |
| 633.9 | A | 0.3864 | 2.008 | 0.0017 | 0.0180 |
| 642.3 | A | 0.5999 | 3.905 | 0.0260 | 0.0453 |
| 645.2 | A | 0.1732 | 2.996 | -0.0053 | 0.0104 |
| 647.5 | A | 0.6340 | 1.825 | -0.0002 | 0.0128 |
| 654.7 | A | 0.6272 | 1.597 | -0.0099 | 0.0179 |
| 659.0 | A | 1.5914 | 1.357 | 0.0008 | 0.0363 |
| 668.5 | A | 0.9944 | 2.945 | -0.0373 | 0.0527 |
| 674.5 | A | 0.5753 | 2.065 | -0.0058 | 0.0274 |
| 679.5 | A | 0.6026 | 1.549 | 0.0041 | 0.0123 |
| 680.8 | A | 0.5786 | 2.530 | -0.0008 | 0.0295 |
| 687.9 | A | 0.5514 | 2.830 | -0.0104 | 0.0407 |
| 697.7 | A | 0.7886 | 1.771 | -0.0035 | 0.0170 |
| 707.5 | A | 0.2409 | 2.711 | -0.0017 | 0.0129 |
| 709.1 | A | 0.6315 | 1.268 | -0.0035 | 0.0154 |
| 714.1 | A | 0.4714 | 1.235 | 0.0080 | 0.0106 |
| 717.4 | A | 0.2600 | 4.076 | 0.0111 | 0.0168 |
| 725.9 | A | 0.1647 | 1.007 | -0.0002 | 0.0020 |
| 732.0 | A | 0.3930 | 1.484 | -0.0094 | 0.0094 |
| 740.6 | A | 0.2481 | 5.945 | 0.0022 | 0.0233 |
| 745.6 | A | 0.6679 | 2.055 | 0.0034 | 0.0262 |
| 750.3 | A | 0.7321 | 3.074 | 0.0020 | 0.0391 |
| 757.4 | A | 0.5827 | 2.440 | -0.0013 | 0.0301 |
| 765.0 | A | 0.8474 | 2.808 | -0.0131 | 0.0327 |
| 783.8 | A | 0.4019 | 2.292 | 0.0028 | 0.0163 |

Together with the electrons' part, the tensor at zero strain is:

```
-0.594   0.560  -0.674
-0.049  -0.260  -1.123
-1.349   0.006  -1.794
 0.494  -0.458   0.371
 0.175   0.013  -0.321
 0.597   0.536   0.418
```

So r₃₃ is -0.645 from the electrons plus -1.149 from the ions, or -1.794 pm/V. The estimate for d gives an error under 0.001, an error of 0.0335 Å² in each atom's Raman slopes 0.013, the tests of the frequencies 0.005 and the error of ε∞ 0.006, which is 0.015 in quadrature. A slow field also strains the crystal, which adds a part that isn't included. The light's frequency is taken as zero.

The error bars are numerical, and rounded up. They leave out the functional's own error, which is usually the larger, and all effects of temperature.
